# The removal of an element for F1-1: BaMgZnCd2O5

Its self-consistent runs, the preliminary ones and those for corrections included. Energies and band edges depend on the cutoff and k-points, and different programs and functionals share no zero
| Program | Functional | Cutoff (eV) | Cell | Å³/atom | k-points | Energy (eV) | Pressure (GPa) | Largest force (eV/Å) |
| --- | --- | --- | --- | --- | --- | --- | --- | --- |
| VASP | r2scan+rvv10 (spin) | 500 | Ba2Cd4Zn2O10 | 15.011 | 16 | −231.90286 |  | 0.5146 |
| VASP | r2scan+rvv10 (spin) | 600 | Ba2Cd4Zn2O10 | 14.373 | 32 | −232.80258 | 0.028 | 0.0197 |
| VASP | r2scan+rvv10 (spin) | 600 | Ba2Cd4Zn2O10 | 14.378 | 32 | −232.80288 | 0.014 | 0.0028 |
| VASP | r2scan+rvv10 (spin) | 500 | Ba2Cd4Zn2O10 | 14.988 | 15 | −231.33818 |  | 1.2320 |
| VASP | r2scan+rvv10 (spin) | 600 | Ba2Cd4Zn2O10 | 14.371 | 15 | −232.80635 | −0.043 | 0.0263 |
| VASP | r2scan+rvv10 (spin) | 600 | Ba2Cd4Zn2O10 | 14.393 | 18 | −232.80540 | −0.162 | 0.0143 |
| VASP | r2scan+rvv10 | 500 | Ba2Cd4Zn2O10 | 14.378 | 27 | −231.89208 |  | 0.9316 |
| VASP | r2scan+rvv10 (spin) | 500 | Ba2Cd4Zn2O10 | 14.378 | 27 | −232.80347 |  | 0.0207 |
| VASP | r2scan+rvv10 (spin) | 500 | Ba2Cd4Zn2O10 | 14.378 | 27 | −232.68276 |  | 0.3289 |
| VASP | r2scan+rvv10 (spin) | 500 | Ba2Cd4Zn2O10 | 14.378 | 27 | −232.66856 |  | 0.3339 |
| VASP | r2scan+rvv10 (spin) | 500 | Ba2Cd4Zn2O10 | 14.378 | 27 | −232.74018 |  | 0.1274 |
| VASP | r2scan+rvv10 (spin) | 500 | Ba2Cd4Zn2O10 | 14.378 | 27 | −232.66856 |  | 0.3344 |
| VASP | r2scan+rvv10 (spin) | 500 | Ba2Cd4Zn2O10 | 14.378 | 27 | −232.80346 |  | 0.0255 |
| VASP | r2scan+rvv10 (spin) | 500 | Ba4Cd8Zn4O20 | 14.378 | 18 | −465.60568 |  | 0.0269 |
| VASP | r2scan+rvv10 (spin) | 500 | Ba4Cd8Zn4O20 | 14.378 | 22 | −465.28197 |  | 0.2415 |
| VASP | r2scan+rvv10 (spin) | 500 | Ba2Cd4Zn2O10 | 14.378 | 34 | −232.81104 |  | 0.0138 |
| VASP | r2scan+rvv10 (spin) | 500 | Ba4Cd8Zn4O20 | 14.378 | 18 | −465.60566 |  | 0.0258 |
| VASP | r2scan+rvv10 (spin) | 500 | Ba4Cd8Zn4O20 | 14.378 | 18 | −465.48174 |  | 0.1291 |
| VASP | r2scan+rvv10 (spin) | 500 | Ba4Cd8Zn4O20 | 14.378 | 22 | −465.28200 |  | 0.2407 |
| VASP | r2scan+rvv10 (spin) | 500 | Ba4Cd8Zn4O20 | 14.378 | 31 | −465.28047 |  | 0.2521 |
| VASP | r2scan+rvv10 (spin) | 500 | Ba4Cd8Zn4O20 | 14.378 | 31 | −465.28055 |  | 0.2506 |
| VASP | r2scan+rvv10 (spin) | 500 | Ba2Cd4Zn2O10 | 14.378 | 27 | −232.68277 |  | 0.3289 |
| VASP | r2scan+rvv10 (spin) | 600 | Ba2Cd4Zn2O10 | 14.378 | 80 | −232.80295 | 0.030 | 0.0064 |
| VASP | r2scan+rvv10 (spin) | 600 | Ba2Cd4Zn2O10 | 14.278 | 32 | −234.40368 | −0.014 | 0.0151 |
| VASP | r2scan+rvv10 (spin) | 600 | Ba2Cd4Zn2O10 | 14.280 | 32 | −234.40367 | −0.025 | 0.0151 |
| VASP | r2scan+rvv10 | 600 | Ba2Cd4Zn2O10 | 14.268 | 27 | −234.40441 | 0.063 | 0.0031 |
| VASP | r2scan+rvv10 | 600 | Ba2Cd4Zn2O10 | 14.277 | 32 | −234.40372 | 0.009 | 0.0139 |
| VASP | r2scan+rvv10 | 600 | Ba2Cd4Zn2O10 | 14.280 | 27 | −234.40437 | −0.066 | 0.0015 |
| VASP | r2scan+rvv10 (spin) | 600 | Ba2Cd4Zn2O10 | 14.378 | 79 | −232.80277 | 0.042 | 0.0103 |
| VASP | r2scan+rvv10 (spin) | 600 | Ba4Cd8Zn4O20 | 14.378 | 52 | −465.60596 | 0.007 | 0.0121 |
| VASP | r2scan+rvv10 | 600 | Ba2Cd4Zn2O10 | 14.280 | 79 | −234.40238 | −0.099 | 0.0545 |
| VASP | r2scan+rvv10 (spin) | 500 | Ba2Cd4Zn2O10 | 14.280 | 24 | −234.40979 |  | 0.0238 |
| VASP | r2scan+rvv10 (spin) | 500 | Ba2Cd4Zn2O10 | 14.280 | 24 | −234.40979 |  | 0.0236 |
| VASP | r2scan+rvv10 (spin) | 500 | Ba2Cd4Zn2O10 | 14.280 | 24 | −234.40978 |  | 0.0235 |
| VASP | r2scan+rvv10 (spin) | 500 | Ba2Cd4Zn2O10 | 14.280 | 24 | −234.40978 |  | 0.0238 |
| VASP | r2scan+rvv10 (spin) | 500 | Ba2Cd4Zn2O10 | 14.280 | 24 | −234.40978 |  | 0.0239 |
| VASP | r2scan+rvv10 (spin) | 500 | Ba1O2 | 16.485 | 18 | −45.36898 |  | 0.0093 |
| VASP | r2scan+rvv10 | 600 | Ba1O2 | 16.356 | 12 | −45.37301 | 0.005 | 0.0010 |
| VASP | r2scan+rvv10 | 600 | Ba1O2 | 16.356 | 50 | −45.37331 | −0.009 | 0.0040 |
| VASP | r2scan+rvv10 (spin) | 500 | Cd1O1 | 13.003 | 16 | −28.12849 |  | 0.0000 |
| VASP | r2scan+rvv10 | 600 | Cd1O1 | 12.897 | 35 | −28.12960 | −0.056 | 0.0000 |
| VASP | r2scan+rvv10 (spin) | 500 | Cd1O1 | 12.897 | 29 | −28.13166 |  | 0.0000 |
| VASP | r2scan+rvv10 | 500 | Cd1O1 | 12.897 | 29 | −28.13166 |  | 0.0000 |
| VASP | r2scan+rvv10 | 600 | Cd1O1 | 12.897 | 145 | −28.12978 | −0.031 | 0.0000 |
| VASP | r2scan+rvv10 (spin) | 500 | Zn2O2 | 11.788 | 21 | −35.15906 |  | 0.0176 |
| VASP | r2scan+rvv10 | 600 | Zn2O2 | 11.757 | 10 | −35.15202 | −0.087 | 0.0009 |
| VASP | r2scan+rvv10 | 600 | Zn2O2 | 11.757 | 48 | −35.15797 | −0.015 | 0.0007 |
| VASP | r2scan+rvv10 (spin) | 500 | Ba2Cd4Zn2O10 | 14.851 | 10 | −235.79184 |  | 0.2364 |
| VASP | r2scan+rvv10 | 600 | Ba2Cd4Zn2O10 | 13.929 | 10 | −236.13936 | −0.037 | 0.0131 |
| VASP | r2scan+rvv10 (spin) | 500 | Ba2Cd4Zn2O10 | 14.280 | 15 | −234.40886 |  | 0.0513 |
| VASP | r2scan+rvv10 | 600 | Ba2Cd4Zn2O10 | 14.264 | 16 | −234.40657 | 0.039 | 0.0157 |
| VASP | r2scan+rvv10 | 600 | Ba2Cd4Zn2O10 | 14.280 | 68 | −234.40282 | −0.154 | 0.0467 |
